# Phonons of ZrPo2 in DFT: Zr5Po4F12

Calculated with VASP (r²SCAN+rVV10) and phonopy.

## The displacements

| Run | Atom | Displacement (Å) | Energy above the undisplaced cell (meV) | Restoring force over displacement (eV/Å²) | Electronic steps |
| --- | --- | --- | --- | --- | --- |
| 1 | Zr 1 | −0.0151 0.0000 −0.0131 | 1.59 | 7.011 | 10 |
| 2 | Po 13 | −0.0151 0.0000 −0.0131 | 1.43 | 5.613 | 10 |
| 3 | Po 13 | 0.0151 0.0000 0.0131 | 1.22 | 5.894 | 10 |
| 4 | Zr 1 | 0.0151 0.0000 0.0131 | 1.59 | 7.009 | 10 |

## The run that the report quotes

```
DAV:   4    -0.173087497225E+04   -0.56416E-02   -0.58765E-02 15840   0.103E+00    0.408E-01
DAV:   5    -0.173087776211E+04   -0.27899E-02   -0.64649E-03 15624   0.707E-01    0.153E-01
DAV:   6    -0.173087807697E+04   -0.31486E-03   -0.19323E-03 13168   0.322E-01    0.432E-02
DAV:   7    -0.173087811816E+04   -0.41191E-04   -0.29408E-04 16080   0.926E-02    0.128E-02
DAV:   8    -0.173087812744E+04   -0.92793E-05   -0.46551E-05 12624   0.290E-02    0.772E-03
DAV:   9    -0.173087813235E+04   -0.49099E-05   -0.81393E-06  9232   0.183E-02    0.228E-03
DAV:  10    -0.173087813340E+04   -0.10475E-05   -0.15736E-06  6336   0.109E-02
   1 F= -.17308781E+04 E0= -.17308515E+04  d E =-.532285E-01
```

```
  FREE ENERGIE OF THE ION-ELECTRON SYSTEM (eV)
  ---------------------------------------------------
  free  energy   TOTEN  =     -1730.87813340 eV

  energy  without entropy=    -1730.82490486  energy(sigma->0) =    -1730.85151913
 POSITION                                       TOTAL-FORCE (eV/Angst)
 -----------------------------------------------------------------------------------
     -8.09417      0.00000     -6.98498        -0.098698     -0.000002     -0.100185
    -12.16397      0.00000      6.99805         0.023380     -0.006846     -0.015473
     -8.10931     -0.00000      6.99805         0.009625     -0.000021      0.009780
     -4.05466      0.00000      6.99805         0.000293      0.002336      0.000004
     -6.08198     -3.51144      6.99805         0.004062     -0.010356     -0.009038
    -10.13664     -3.51144     -0.00000        -0.007569      0.017326     -0.007449
     -6.08198     -3.51144      0.00000        -0.005072     -0.004568     -0.000752
     -6.08198      3.51144      6.99805        -0.007708      0.017000     -0.022615
     -8.10931      0.00000      0.00000         0.009556     -0.000039     -0.005638
     -4.05466     -0.00000     -0.00000         0.022704     -0.006671      0.000291
    -10.13664      3.51144     -0.00000         0.004241     -0.010399      0.006267
     -6.08198      3.51144      0.00000        -0.001263      0.002075      0.003930
     -8.10931      2.34096     -1.86669        -0.001800      0.001913      0.002719
     -8.10931     -4.68191      5.13136         0.004865     -0.000744      0.005037
     -4.05466     -4.68191      5.13136         0.003974     -0.015924      0.025953
    -12.16397      2.34096      5.13136         0.003903      0.000757      0.005598
    -14.19130     -1.17048      5.13136        -0.000770      0.002192      0.005447
    -10.13664     -1.17048      5.13136        -0.006168     -0.000581      0.002974
     -6.08199     -1.17048      5.13136        -0.003553      0.003309      0.004033
    -10.13664     -1.17048     -1.86669        -0.003225     -0.004957      0.004275
     -8.10931      2.34096      5.13136        -0.000356     -0.000914      0.004889
     -4.05466      2.34096      5.13136         0.004698      0.000333      0.005512
     -6.08199     -1.17048     -1.86669        -0.005414      0.000793      0.003373
     -6.08199      5.85239      5.13136         0.025574      0.013097      0.045843
    -10.13664     -5.85239      1.86669         0.029528      0.014488      0.040999
    -10.13664      1.17048      8.86474        -0.006586      0.000624     -0.003764
     -6.08198      1.17048      8.86474        -0.003608     -0.003728     -0.003799
    -10.13664      1.17048      1.86669        -0.002511      0.002878     -0.004085
    -12.16397     -2.34096      1.86669         0.003965     -0.000339     -0.001662
     -8.10931     -2.34096      1.86669         0.000047     -0.000166     -0.003285
     -4.05465     -2.34096      1.86669         0.004589      0.000247     -0.002524
    -12.16397      4.68191      1.86669         0.003046     -0.016194      0.018383
     -6.08198      1.17048      1.86669        -0.006797     -0.001175     -0.004849
     -2.02733      1.17048      1.86669        -0.000080      0.002652     -0.003425
     -8.10931      4.68191      1.86669         0.004487      0.000426     -0.002070
     -8.10931     -2.34096      8.86474        -0.001359      0.001177     -0.004696
 -----------------------------------------------------------------------------------
    total drift:                               -0.004410      0.000122     -0.002524
```

## Frequencies at the wave vectors that the supercell holds, in THz

(−0.333, 0.167, −0.333): 1.13 1.37 1.86 2.31 2.70 2.90 3.70 5.01 5.34

(0.500, 0.500, 0.000): 1.23 1.82 1.96 2.24 2.30 2.78 3.04 4.26 5.70

(0.333, 0.333, 0.333): 1.72 2.16 2.16 2.61 2.61 2.92 4.28 5.09 5.09
